# Thermal expansion and heat capacity: K12Mg4Zn3Sn5F36, polymorph F2

The nominal charges in K12Mg4Zn3Sn5F36 are K +1, Mg +2, Zn +2, Sn +2 and F -1.

Thermal expansion and heat capacity of polymorph F2, from harmonic phonons in the learned potential
Polymorph F2 is an ensemble of orderings. The values are for ordering F2-7 (P1, 60 atoms), ordering F2-1 (P1, 60 atoms) and ordering F2-25 (P1, 60 atoms), which stand for 55%, 29% and 16% of its weight at 300 K, each for itself and for any uncalculated orderings that are assigned to it. Its values are their averages with those weights, scaled to add up to one, at every temperature, and a spread is their weighted standard deviation. Each is a periodic ordering, so disorder within a crystal isn't included.
| At 300 K | Value | Error bar | The bar covers | Spread among orderings |
| --- | --- | --- | --- | --- |
| Volume expansion, first order (10⁻⁶/K) | 78.8 | ±13.2 | supercell, mesh and strain; the two theories; the potential against DFT (for some orderings) | 0.2 |
| Volume expansion, quasi-harmonic over volume (10⁻⁶/K) | 91.8 | ±13.2 | the two theories; the fit's range; the potential against DFT (for some orderings) | 0.3 |
| Grüneisen parameter, αBV/Cv | 1.31 | ±0.22 | supercell, mesh and strain; the two theories; the potential against DFT (for some orderings) | 0.00 |
| Cp (J/(K mol of atoms)) | 22.89 | ±0.23 | supercell, mesh and strain; the expansion's bar | 0.00 |
| Vibrational entropy (J/(K mol of atoms)) | 29.12 | ±0.15 | supercell, mesh and strain; the potential against DFT (for some orderings) | 0.02 |
| Static bulk modulus (GPa) | 40.4 | ±0.3 | supercell, mesh and strain; the potential against DFT (for some orderings) | 0.2 |
| Bulk modulus, quasi-harmonic over volume (GPa) | 33.8 | ±0.4 | the fit's range; the potential against DFT (for some orderings) | 0.1 |
| Cp (J/(g K)) | 0.673 | ±0.007 | supercell, mesh and strain; the expansion's bar | 0.000 |
| Debye temperature of the hot limit, from the mean square frequency (K) | 481 | not calculated | nothing | 0 |

Linear expansion of ordering F2-7 at 300 K, to first order (10⁻⁶/K)
| Run | Along a | Along b | Along c | Least principal value | Middle | Greatest |
| --- | --- | --- | --- | --- | --- | --- |
| Main | 18.6 | 25.8 | 33.6 | 16.8 | 24.5 | 37.7 |
| Repeated with other settings | 18.1 | 26.6 | 34.6 | 16.1 | 24.9 | 39.5 |

Against temperature
| T (K) | Volume expansion, first order (10⁻⁶/K) | Volume expansion, quasi-harmonic over volume (10⁻⁶/K) | Cp, first order (J/(g K)) | Bulk modulus, quasi-harmonic over volume (GPa) |
| --- | --- | --- | --- | --- |
| 100 | 52.7 | 57.0 | 0.383 | 38.0 |
| 200 | 72.2 | 80.5 | 0.590 | 35.9 |
| 300 | 78.8 | 91.8 | 0.673 | 33.8 |
| 400 | 81.6 | none | 0.714 | none |
| 600 | 83.8 | none | 0.757 | none |

Sources of the error bar on the first-order volume expansion of ordering F2-7, added in quadrature
| Source | Arithmetic | Change (10⁻⁶/K) |
| --- | --- | --- |
| supercell, mesh and strain | 80.54 − 78.90 | 1.64 |
| the two theories | 91.50 − 78.90 | 12.60 |
| the potential against DFT | 78.90 × (0.99²/1.00 − 1) | −1.57 |

Limits and warnings
Each error bar is the weighted mean of the orderings' own.
No bar covers anharmonicity beyond the quasi-harmonic level or the functional's error. The test against DFT enters only as overall ratios of the forces in a fixed cell, and strains nothing, so the potential's error can be far over these bars, most of all in the bulk modulus.
In ordering F2-7 50% of the rms force at 600 K isn't harmonic, so its values at that temperature and above are rough.
For K in ordering F2-7 50% of the rms force isn't harmonic at 300 K, so that element's motion is rough from there.
In ordering F2-1 50% of the rms force at 600 K isn't harmonic, so its values at that temperature and above are rough.
In ordering F2-25 59% of the rms force at 600 K isn't harmonic, so its values at that temperature and above are rough.
For K in ordering F2-25 41% of the rms force isn't harmonic at 300 K, so that element's motion is rough from there.
No separate long-range electric term is added to the phonons, so the splitting of longitudinal from transverse optical modes is missing at Γ and rough near it.
Values above room temperature assume that the phase survives.

Wall time and hardware
The relaxation and the phonons at rest, under strain and at each volume, with their tests, in the learned potential, for ordering F2-7 (60 atoms in the cell): 34 s on one H100 and 20 CPU cores, both shared with up to five other calculations.
The relaxation and the phonons at rest, under strain and at each volume, with their tests, in the learned potential, for ordering F2-1 (60 atoms in the cell): 34 s on one H100 and 20 CPU cores, both shared with up to five other calculations.
The relaxation and the phonons at rest, under strain and at each volume, with their tests, in the learned potential, for ordering F2-25 (60 atoms in the cell): 92 s on one H100 and 20 CPU cores, both shared with up to five other calculations.
